# Phonons of CeO2 in DFT: Ce3Tl2Zn2O9

Calculated with VASP (r²SCAN+rVV10) and phonopy.

## The displacements

| Run | Atom | Displacement (Å) | Energy above the undisplaced cell (meV) | Restoring force over displacement (eV/Å²) | Electronic steps |
| --- | --- | --- | --- | --- | --- |
| 1 | O 1 | 0.0107 −0.0160 0.0053 | 1.98 | 8.915 | 25 |
| 2 | Ce 41 | 0.0107 −0.0160 0.0053 | 3.37 | 15.893 | 22 |
| 3 | O 1 | −0.0107 0.0160 −0.0053 | 1.96 | 8.720 | 43 |
| 4 | Ce 41 | −0.0107 0.0160 −0.0053 | 3.38 | 15.939 | 22 |

## The run that the report quotes

```
DAV:  16    -0.106901773231E+04    0.40463E-05   -0.13751E-04  9088   0.358E-02    0.609E-01
DAV:  17    -0.106901772841E+04    0.38934E-05   -0.11323E-05  6632   0.128E-02    0.577E-01
DAV:  18    -0.106901772475E+04    0.36608E-05   -0.22927E-05  8432   0.164E-02    0.498E-01
DAV:  19    -0.106901772037E+04    0.43793E-05   -0.39351E-06  5368   0.105E-02    0.458E-01
DAV:  20    -0.106901771106E+04    0.93107E-05   -0.13242E-05  6384   0.935E-03    0.339E-01
DAV:  21    -0.106901770561E+04    0.54511E-05   -0.26852E-06  4200   0.787E-03    0.224E-01
DAV:  22    -0.106901770513E+04    0.48351E-06   -0.94549E-06  5656   0.583E-03
   1 F= -.10690177E+04 E0= -.10690177E+04  d E =-.423476E-13
```

```
  FREE ENERGIE OF THE ION-ELECTRON SYSTEM (eV)
  ---------------------------------------------------
  free  energy   TOTEN  =     -1069.01770513 eV

  energy  without entropy=    -1069.01770513  energy(sigma->0) =    -1069.01770513
 POSITION                                       TOTAL-FORCE (eV/Angst)
 -----------------------------------------------------------------------------------
      4.07033     -6.78388     -1.35678        -0.019724      0.029156     -0.009147
      4.07033     -4.07033      1.35678         0.001841     -0.004992      0.001654
     -1.35678     -4.07033     -4.07033         0.004780     -0.019091      0.005790
      1.35678      1.35678     -1.35678        -0.001747      0.008431      0.002495
      1.35678     -6.78388     -4.07033        -0.011029      0.020305     -0.001945
      1.35678     -4.07033     -1.35678        -0.000663     -0.011238     -0.003245
     -1.35678     -1.35678     -6.78388        -0.011320      0.021526     -0.016920
      1.35678     -1.35678     -4.07033         0.014269     -0.000247      0.002096
      4.07033     -1.35678     -1.35678         0.001710     -0.002224     -0.003104
      1.35678     -4.07033     -6.78388         0.007264     -0.008525      0.001362
      6.78388     -4.07033     -1.35678        -0.002940     -0.003839      0.004116
      4.07033      4.07033     -1.35678        -0.005256      0.003609      0.004666
      4.07033     -4.07033     -4.07033        -0.005528     -0.007119     -0.000830
      1.35678      1.35678     -6.78388        -0.001440      0.001923      0.000476
      4.07033      1.35678     -4.07033         0.009295      0.003303     -0.004534
      6.78388      1.35678     -1.35678         0.001781      0.001849     -0.009517
      4.07033     -1.35678     -6.78388         0.002865      0.004890     -0.002429
      4.07033      6.78388     -4.07033         0.001027      0.000223      0.013188
      1.35678      4.07033     -9.49743        -0.002880     -0.002678      0.000255
      6.78388     -1.35678     -4.07033        -0.022531      0.024845     -0.006405
      1.35678     -9.49743     -4.07033        -0.019609      0.029062     -0.009435
      6.78388      1.35678     -4.07033        -0.012970      0.023478     -0.015543
      6.78388      4.07033     -1.35678         0.002033     -0.002204     -0.003094
     -1.35678     -1.35678     -4.07033        -0.007604      0.016265      0.001544
      4.07033     -6.78388      1.35678        -0.002114      0.008334      0.002638
      4.07033      1.35678     -6.78388         0.014194     -0.000170      0.002168
      1.35678     -1.35678     -1.35678         0.002153     -0.005114      0.001580
     -1.35678     -4.07033     -6.78388        -0.000989     -0.011147     -0.003047
      1.35678     -4.07033     -4.07033         0.005042     -0.019371      0.005861
      4.07033     -4.07033     -1.35678        -0.003347     -0.002543      0.000208
     -1.35678      1.35678     -6.78388        -0.022525      0.025559     -0.007164
      1.35678      1.35678     -4.07033         0.003367      0.004728     -0.002399
      6.78388     -4.07033      1.35678         0.001387      0.000193      0.013453
      4.07033      1.35678     -1.35678         0.001396      0.001828     -0.009565
      1.35678     -1.35678     -6.78388         0.009539      0.003168     -0.004411
      4.07033     -1.35678     -4.07033        -0.001954      0.001856      0.000548
      6.78388     -1.35678     -1.35678        -0.004901      0.003540      0.004771
      1.35678      4.07033     -6.78388        -0.004984     -0.007199     -0.000845
      4.07033      4.07033     -4.07033         0.006931     -0.008674      0.001254
      4.07033     -4.07033     -6.78388        -0.003385     -0.003953      0.004137
      2.70286     -8.12462     -2.71890         0.170067     -0.255860      0.085082
      2.71355     -5.42710     -0.00000         0.018912      0.014096      0.023821
      2.71355      2.71355     -8.14065        -0.001658      0.014129     -0.000802
      0.00000      0.00000     -2.71355        -0.028307     -0.032335     -0.030891
      0.00000     -8.14065     -5.42710        -0.028921     -0.033105     -0.031088
      0.00000     -5.42710     -2.71355        -0.055419      0.055148      0.007041
      2.71355      0.00000      0.00000         0.018807      0.014091      0.023869
     -0.00000     -2.71355     -5.42710        -0.053793      0.053650      0.006600
      2.71355     -2.71355     -2.71355        -0.001290      0.014024     -0.001092
      5.42710     -2.71355      0.00000        -0.001941      0.010112     -0.003292
      0.00000      2.71355     -5.42710         0.018062      0.006748      0.008275
      2.71355      2.71355     -2.71355        -0.001041     -0.003315     -0.002678
      2.71355     -5.42710     -5.42710         0.019675      0.041438     -0.042430
     -0.00000      0.00000     -8.14065        -0.007824     -0.030532      0.016373
      2.71355     -0.00000     -5.42710        -0.012765     -0.009222      0.002948
      5.42710      0.00000     -2.71355        -0.007779     -0.030925      0.016070
      8.14065      0.00000      0.00000        -0.001332     -0.003195     -0.002399
      2.71355      5.42710     -5.42710         0.018619      0.040326     -0.041756
      5.42710      5.42710     -2.71355        -0.001785      0.009945     -0.003002
      5.42710     -2.71355     -5.42710         0.018279      0.007042      0.008671
 -----------------------------------------------------------------------------------
    total drift:                               -0.000149      0.000132     -0.000050
```

## Frequencies at the wave vectors that the supercell holds, in THz

(0.400, 0.300, 0.100): 3.32 3.39 6.17 7.25 8.56 8.99 12.91 13.50 16.85

(−0.100, 0.050, 0.350): 3.41 3.80 5.79 8.13 10.21 10.66 11.67 13.23 16.05

(−0.400, 0.200, 0.400): 3.92 5.01 6.32 6.34 7.02 10.16 11.74 13.98 16.91

(0.000, −0.500, 0.500): 4.03 4.03 5.03 6.79 6.79 7.85 13.39 13.39 17.52

(−0.500, −0.250, 0.250): 4.07 5.79 5.94 5.94 6.11 10.94 10.94 14.18 17.03

Further known sources of error: the phonons' missing dipole–dipole term.
